# Thermal expansion and heat capacity: RbVPo3, polymorph S11

The nominal charges in RbVPo3 are Rb +1, V +5 and Po -2.

The potential here is PET-MAD (pet-mad-s v1.6.0), an open one that learned r²SCAN and covers these elements. It has no spin–orbit coupling, and no bar covers that. Po is given a mass of 208.98, and the heat and damage of radioactive decay are left out.

## Polymorph S11

The structure (P1, 20 atoms) was taken from DFT and relaxed again in PET-MAD, since phonons need a structure at rest in the forces that are used. Its volume went from 36.505 to 38.338 Å³ per atom, a change of 5.0%, and the furthest that an atom moved within the cell was 0.671 Å. The conventional cell is then a = 7.937, b = 10.156 and c = 11.182 Å, with α = 98.6°, β = 108.5° and γ = 110.3°.

The force constants come from moving each of the 20 atoms of the primitive cell by ±0.02 Å along three axes, in a supercell of 160 atoms whose shortest repeat is 19.1 Å. On a mesh of 12×8×8 wave vectors, which avoids Γ, the frequencies reach 7.20 THz and average 2.59 THz. As interpolated, the lowest is imaginary, at 0.02i THz, and the 0.03% of the modes that are imaginary or under 0.1 THz are left out of every sum.

The harmonic modes give the following.

| T (K) | Heat capacity at a fixed cell (J/(K mol of atoms)) | Vibrational entropy (J/(K mol of atoms)) |
| --- | --- | --- |
| 50 | 16.12 | 14.35 |
| 100 | 21.30 | 27.46 |
| 150 | 23.07 | 36.49 |
| 200 | 23.83 | 43.24 |
| 250 | 24.21 | 48.61 |
| 300 | 24.42 | 53.04 |
| 350 | 24.55 | 56.81 |
| 400 | 24.64 | 60.10 |
| 450 | 24.70 | 63.01 |
| 500 | 24.75 | 65.61 |
| 600 | 24.80 | 70.13 |
| 700 | 24.84 | 73.95 |
| 800 | 24.86 | 77.27 |
| 900 | 24.88 | 80.20 |
| 1000 | 24.89 | 82.82 |

As a test, six supercells were drawn from the harmonic phonons' own distribution of displacements, with zero-point motion. This is the rms force that the harmonic constants miss in them, as a share of the whole, at the first of 100, 300 and 600 K where it passes 40%. A large share need not shift an element's mean frequency much.

| T (K) | All atoms of S11 | V | Rb | Po |
| --- | --- | --- | --- | --- |
| 300 | 31% | 29% | 40% | 31% |
| 600 | 47% | 47% | 56% | 46% |

Polymorph S11's thermal expansion couldn't be calculated. To first order, warming to 300 K would strain it by 0.6% in the mean and 4.5% along one direction, and that theory is used only up to 1.7% and 3%. On the 12×8×8 mesh that gives the expansion, which can miss softer modes between its points, its lowest interpolated branch reaches 0.02i THz, and so soft a branch can make the strains from warming far too large. For these phonons DFT's structure of S11 was relaxed afresh in PET-MAD, which changed it by 5.0% in volume and up to 0.67 Å in an atom's place. The phonons are those of the result, which can differ from the search's structure too. With the force constants interpolated between the supercell's own wave vectors, S11 has imaginary modes down to 0.02i THz, which are left out of any sum that meets them. They may be artefacts of that interpolation. In S11 47% of the rms force at 600 K isn't harmonic, so its values at that temperature and above are rough. For Rb in S11 40% of the rms force isn't harmonic at 300 K, so that element's motion is rough from there. No separate long-range electric term is added to the phonons, so the splitting of longitudinal from transverse optical modes is missing at Γ and rough near it. Values above room temperature assume that the phase survives.


Relaxed in PET-MAD, S11 has the same structure as S9, with no atom over 0.01 Å from its counterpart. So these values are that one
  structure's, and can't tell those polymorphs apart.